# The study of self-trapping for O1: Sr4Cu8Si5Se3O24

Its other runs
| Program | Run | Functional | Cutoff or basis | Atoms | k-mesh | Energy (eV) | Levels round the gap (eV) |
| --- | --- | --- | --- | --- | --- | --- | --- |
| VASP | supercell | pbesol | 300 eV | 88 | one point | −570.59326 | 3.726 3.728 5.686 5.718 |
| VASP | supercell | r2scan+rvv10 | 420 eV | 88 | one point | −907.97032 | 3.468 3.477 5.680 5.706 |
| VASP | supercell distorted for a carrier | pbesol | 300 eV | 88 | one point | −569.73356 | 3.672 3.762 4.130 5.434 |
| VASP | supercell distorted for a carrier | pbesol | 300 eV | 88 | one point | −569.56336 | 3.659 3.765 3.965 5.324 |
| VASP | supercell distorted for a carrier | pbesol | 300 eV | 88 | one point | −569.72425 | 3.681 3.747 4.124 5.467 |
| VASP | supercell distorted for a carrier | pbesol | 300 eV | 88 | one point | −569.63260 | 3.695 3.753 4.209 5.617 |
| VASP | supercell distorted for a carrier | pbesol | 300 eV | 88 | one point | −569.65860 | 3.684 3.713 4.008 5.581 |
| VASP | supercell distorted for a carrier | r2scan+rvv10 | 420 eV | 88 | one point | −906.96168 | 3.430 3.467 3.734 5.598 |
| VASP | supercell distorted for a carrier | r2scan+rvv10 | 420 eV | 88 | one point | −906.92462 | 3.408 3.513 3.791 5.441 |
| VASP | supercell distorted for a carrier | r2scan+rvv10 | 420 eV | 88 | one point | −906.83431 | 3.382 3.487 3.688 5.430 |
| VASP | supercell | pbesol | 300 eV | 88 | one point | −570.58175 | 3.726 3.749 5.686 5.721 |
| VASP | supercell | pbesol | 300 eV | 88 | one point | −570.58409 | 3.717 3.737 5.681 5.712 |
| VASP | supercell | pbesol | 300 eV | 88 | one point | −570.58505 | 3.715 3.740 5.680 5.711 |
